# Self-consistent phonons for BaAuF5: Ba2AuF7

Its self-consistent runs, the preliminary ones and those for corrections included. Energies and band edges depend on the cutoff and k-points, and different programs and functionals share no zero. A gap that is reported also takes in k-points off these meshes
| Program | Functional | Cutoff (eV) | Cell | Å³/atom | k-points | Energy (eV) | Band edges on its mesh (eV) | Pressure (GPa) | Largest force (eV/Å) |
| --- | --- | --- | --- | --- | --- | --- | --- | --- | --- |
| Our DFT code | r2scan+rvv10 | 500 | Ba4Au4F20 | 15.973 | 10 | −92692.33239 | 3.9904 6.8508 | −0.308 | 0.0771 |
| Our DFT code | r2scan+rvv10 | 500 | Ba4Au4F20 | 15.905 | 10 | −92692.33877 | 4.0485 6.9368 | 0.001 | 0.0004 |
| Our DFT code | r2scan+rvv10 | 500 | Ba4Au4F20 | 15.905 | 30 | −92692.33883 | 4.0485 6.9331 | 0.001 | 0.0004 |
| Our DFT code | r2scan+rvv10 | 500 | Ba4Au4F20 | 15.905 | 8 | −92692.33887 | 4.0076 6.9693 | 0.001 | 0.0004 |
| Our DFT code | r2scan+rvv10 | 500 | Ba8Au8F40 | 16.256 | 4 | −185381.77326 | 4.2927 6.2308 | −0.161 | 3.9004 |
| Our DFT code | r2scan+rvv10 | 500 | Ba8Au8F40 | 16.256 | 4 | −185382.17745 | 4.2552 5.9212 | −0.240 | 3.7362 |
| Our DFT code | r2scan+rvv10 | 500 | Ba8Au8F40 | 16.256 | 4 | −185382.10153 | 4.0369 6.6312 | 1.456 | 2.8015 |
| Our DFT code | r2scan+rvv10 | 500 | Ba8Au8F40 | 16.256 | 4 | −185382.28410 | 4.0843 6.4403 | −0.212 | 2.4945 |
| Our DFT code | r2scan+rvv10 | 500 | Ba8Au8F40 | 16.256 | 4 | −185381.66008 | 4.0901 6.1418 | −0.541 | 2.5698 |
| Our DFT code | r2scan+rvv10 | 500 | Ba8Au8F40 | 16.256 | 4 | −185381.93514 | 4.0506 6.0931 | −0.519 | 2.5907 |
| Our DFT code | r2scan+rvv10 | 500 | Ba8Au8F40 | 16.256 | 4 | −185382.22498 | 4.1062 6.5323 | −0.259 | 3.3680 |
| Our DFT code | r2scan+rvv10 | 500 | Ba8Au8F40 | 16.256 | 4 | −185382.34265 | 4.0992 6.2810 | −0.196 | 3.3630 |
| Our DFT code | r2scan+rvv10 | 500 | Ba8Au8F40 | 16.256 | 4 | −185382.47991 | 4.0330 6.3403 | −0.534 | 3.5435 |
| Our DFT code | r2scan+rvv10 | 500 | Ba8Au8F40 | 16.256 | 4 | −185381.86822 | 3.9871 6.2539 | −0.865 | 3.4526 |
| Our DFT code | r2scan+rvv10 | 500 | Ba8Au8F40 | 16.256 | 4 | −185382.03064 | 3.8832 6.0499 | −1.125 | 2.3745 |
| Our DFT code | r2scan+rvv10 | 500 | Ba8Au8F40 | 16.256 | 4 | −185381.71522 | 3.8944 6.1033 | −0.694 | 4.3816 |
| Our DFT code | r2scan+rvv10 | 500 | Ba8Au8F40 | 16.256 | 4 | −185382.08154 | 4.0797 6.0404 | −1.733 | 2.8312 |
| Our DFT code | r2scan+rvv10 | 500 | Ba8Au8F40 | 16.256 | 4 | −185381.92593 | 4.1466 6.5221 | 0.127 | 4.0885 |
